# Searches of neighbouring compositions: ZnCr2CuI2Br8

DFT here is VASP in r²SCAN+rVV10. “The potential” is a learned interatomic potential.

ZnIBr, as DFT relaxed it:
P21/c; a 5.757, b 5.509, c 13.548, α 90.0, β 115.1, γ 90.0
Zn 4e 0.257 0.246 0.750
I 4e 0.866 0.997 0.616
Br 4e 0.382 0.002 0.133
Zn has 4 I/Br at 2.43–2.61 Å.

The relaxation of ZnIBr on the coarser k-mesh, printed by the script:
step   energy/eV  volume/Å³  force/(eV/Å)  pressure/GPa  cycles
   1  -193.65631    385.372        0.0194         0.192       9
   2  -193.65631    393.121          0.02        -0.122      14
   3  -193.65836    389.253        0.0045         0.014      14

VASP's OSZICAR for ZnIBr, on the final 4×4×2 k-mesh:
       N       E                     dE             d eps       ncg     rms          rms(c)
DAV:   1    -0.193741559250E+03   -0.19374E+03   -0.29958E+00  4144   0.223E+01    0.248E+00
DAV:   2    -0.193658613410E+03    0.82946E-01   -0.71184E-01  3936   0.223E+01    0.157E+00
DAV:   3    -0.193662441751E+03   -0.38283E-02   -0.35654E-02  4512   0.388E+00    0.921E-01
DAV:   4    -0.193662164434E+03    0.27732E-03   -0.12611E-02  4640   0.985E-01    0.114E-01
DAV:   5    -0.193662064358E+03    0.10008E-03   -0.30926E-03  4216   0.991E-01    0.115E-01
DAV:   6    -0.193662080065E+03   -0.15708E-04   -0.32996E-04  4224   0.152E-01    0.101E-01
DAV:   7    -0.193662055862E+03    0.24203E-04   -0.18459E-05  2816   0.110E-01    0.444E-02
DAV:   8    -0.193662040159E+03    0.15703E-04   -0.62080E-05  3864   0.927E-02    0.114E-02
DAV:   9    -0.193662037576E+03    0.25830E-05   -0.68206E-06  1952   0.268E-02
   1 F= -.19366204E+03 E0= -.19366204E+03  d E =-.687464E-20

ZnCr2Br8, as DFT relaxed it:
P1; a 6.327, b 10.928, c 18.547, α 82.4, β 83.4, γ 89.9
Zn 0.388 0.543 0.999
Zn 0.887 0.543 0.999
Zn 0.821 0.042 0.000
Zn 0.320 0.042 0.000
Cr 0.912 0.244 0.331
Cr 0.132 0.507 0.667
Cr 0.136 0.841 0.668
Cr 0.908 0.578 0.331
Cr 0.408 0.744 0.331
Cr 0.636 0.007 0.668
Cr 0.632 0.341 0.668
Cr 0.413 0.078 0.331
Br 0.063 0.070 0.410
Br 0.032 0.394 0.410
Br 0.057 0.718 0.410
Br 0.839 0.868 0.589
Br 0.810 0.192 0.590
Br 0.833 0.517 0.589
Br 0.612 0.635 0.076
Br 0.114 0.403 0.067
Br 0.160 0.683 0.931
Br 0.759 0.753 0.253
Br 0.786 0.428 0.253
Br 0.257 0.605 0.252
Br 0.426 0.480 0.747
Br 0.957 0.657 0.746
Br 0.929 0.332 0.746
Br 0.664 0.450 0.923
Br 0.558 0.569 0.410
Br 0.532 0.893 0.409
Br 0.561 0.217 0.410
Br 0.334 0.367 0.589
Br 0.310 0.691 0.589
Br 0.338 0.017 0.590
Br 0.045 0.916 0.077
Br 0.594 0.933 0.931
Br 0.548 0.152 0.068
Br 0.263 0.253 0.252
Br 0.291 0.929 0.252
Br 0.764 0.104 0.252
Br 0.934 0.981 0.747
Br 0.462 0.156 0.747
Br 0.433 0.832 0.747
Br 0.097 0.168 0.922
Zn has 4 Br at 2.43 Å; Cr has 6 Br at 2.50–2.51 Å.

The relaxation of ZnCr2Br8 on the coarser k-mesh, printed by the script:
step   energy/eV  volume/Å³  force/(eV/Å)  pressure/GPa  cycles
   1   -629.8828   1242.059         0.109         0.633      22
   2   -629.8987   1265.869         0.108         0.323      13
   3  -629.91404   1262.387        0.0073         0.017      13

VASP's OSZICAR for ZnCr2Br8, on the final 4×2×2 k-mesh:
       N       E                     dE             d eps       ncg     rms          rms(c)
DAV:   1     0.836790533744E+04    0.83679E+04   -0.14084E+05 12252   0.210E+03
DAV:   2     0.177602870864E+04   -0.65919E+04   -0.62410E+04 16824   0.935E+02
DAV:   3    -0.213282862944E+03   -0.19893E+04   -0.18834E+04 22120   0.614E+02
DAV:   4    -0.650216799784E+03   -0.43693E+03   -0.40901E+03 23424   0.335E+02
DAV:   5    -0.735462817255E+03   -0.85246E+02   -0.82025E+02 23424   0.137E+02
DAV:   6    -0.752096200304E+03   -0.16633E+02   -0.16123E+02 23424   0.971E+01    0.473E+01
DAV:   7    -0.625932208545E+03    0.12616E+03   -0.16262E+02 21400   0.109E+02    0.219E+01
DAV:   8    -0.627925180994E+03   -0.19930E+01   -0.49761E+01 23168   0.439E+01    0.193E+01
DAV:   9    -0.629322609223E+03   -0.13974E+01   -0.93109E+00 21112   0.308E+01    0.150E+01
DAV:  10    -0.629501979503E+03   -0.17937E+00   -0.63986E+00 20888   0.174E+01    0.497E+00
DAV:  11    -0.630001483767E+03   -0.49950E+00   -0.12183E+00 23008   0.992E+00    0.343E+00
DAV:  12    -0.629953189174E+03    0.48295E-01   -0.27360E-01 21744   0.883E+00    0.108E+00
DAV:  13    -0.629965416049E+03   -0.12227E-01   -0.87899E-02 22320   0.184E+00    0.555E-01
DAV:  14    -0.629958555186E+03    0.68609E-02   -0.29348E-02 22480   0.933E-01    0.181E-01
DAV:  15    -0.629957575762E+03    0.97942E-03   -0.97285E-03 22848   0.844E-01    0.157E-01
DAV:  16    -0.629956491397E+03    0.10844E-02   -0.22421E-03 20560   0.464E-01    0.116E-01
DAV:  17    -0.629955018967E+03    0.14724E-02   -0.17872E-03 21400   0.410E-01    0.588E-02
DAV:  18    -0.629954718230E+03    0.30074E-03   -0.21044E-03 21024   0.285E-01    0.606E-02
DAV:  19    -0.629954625563E+03    0.92666E-04   -0.53101E-04 19240   0.148E-01    0.554E-02
DAV:  20    -0.629954637562E+03   -0.11998E-04   -0.14928E-04 14480   0.227E-01    0.256E-02
DAV:  21    -0.629954667537E+03   -0.29975E-04   -0.49677E-04 18888   0.832E-02    0.160E-02
DAV:  22    -0.629954670496E+03   -0.29587E-05   -0.40821E-05 12256   0.544E-02
   1 F= -.62995467E+03 E0= -.62995467E+03  d E =-.894524E-43  mag=    24.0000

ZnCr2CuBr9, as DFT relaxed it:
P1; a 6.444, b 6.445, c 18.553, α 83.5, β 86.8, γ 60.0
Zn 0.337 0.217 0.950
Zn 0.333 0.329 0.615
Cr 0.667 0.666 0.602
Cr 0.998 0.109 0.268
Cr 0.002 0.889 0.937
Cr 0.332 0.442 0.268
Cu 0.000 0.022 0.533
Cu 0.668 0.577 0.868
Br 0.004 0.181 0.014
Br 0.984 0.325 0.680
Br 0.020 0.395 0.345
Br 0.321 0.546 0.014
Br 0.351 0.639 0.680
Br 0.311 0.751 0.345
Br 0.308 0.158 0.191
Br 0.304 0.941 0.854
Br 0.365 0.020 0.519
Br 0.686 0.865 0.015
Br 0.666 0.958 0.680
Br 0.666 0.105 0.345
Br 0.664 0.443 0.191
Br 0.675 0.217 0.854
Br 0.642 0.392 0.519
Br 0.022 0.800 0.191
Br 0.026 0.589 0.854
Br 0.993 0.669 0.519
Zn has 6 Br at 2.50–2.74 Å; Cr has 6 Br at 2.49–2.54 Å; Cu has 3 Br at 2.34–2.35 Å.

The relaxation of ZnCr2CuBr9 on the coarser k-mesh, printed by the script:
step   energy/eV  volume/Å³  force/(eV/Å)  pressure/GPa  cycles
   1   -363.2084    652.928        0.2428         0.569      23
   2  -363.21779    666.057        0.2459         0.142      15
   3  -363.24688    663.022        0.0106         0.026      15

VASP's OSZICAR for ZnCr2CuBr9, on the final 4×4×2 k-mesh:
       N       E                     dE             d eps       ncg     rms          rms(c)
DAV:   1     0.434391320164E+04    0.43439E+04   -0.89031E+04 13256   0.210E+03
DAV:   2     0.816828971883E+03   -0.35271E+04   -0.33130E+04 16432   0.868E+02
DAV:   3    -0.184865035287E+03   -0.10017E+04   -0.93563E+03 20360   0.495E+02
DAV:   4    -0.393946097022E+03   -0.20908E+03   -0.19687E+03 23680   0.304E+02
DAV:   5    -0.429225968481E+03   -0.35280E+02   -0.34091E+02 23680   0.149E+02
DAV:   6    -0.435196019569E+03   -0.59701E+01   -0.58013E+01 23680   0.759E+01    0.363E+01
DAV:   7    -0.361347322583E+03    0.73849E+02   -0.81277E+01 22080   0.103E+02    0.187E+01
DAV:   8    -0.362281154871E+03   -0.93383E+00   -0.17803E+01 23584   0.388E+01    0.142E+01
DAV:   9    -0.362987942650E+03   -0.70679E+00   -0.34009E+00 22496   0.232E+01    0.113E+01
DAV:  10    -0.363091371443E+03   -0.10343E+00   -0.18449E+00 22472   0.120E+01    0.486E+00
DAV:  11    -0.363237205896E+03   -0.14583E+00   -0.64288E-01 23496   0.786E+00    0.241E+00
DAV:  12    -0.363249553058E+03   -0.12347E-01   -0.15116E-01 21200   0.840E+00    0.882E-01
DAV:  13    -0.363254417619E+03   -0.48646E-02   -0.27791E-02 23216   0.138E+00    0.598E-01
DAV:  14    -0.363250760514E+03    0.36571E-02   -0.14187E-02 22736   0.829E-01    0.246E-01
DAV:  15    -0.363250897376E+03   -0.13686E-03   -0.39568E-03 22976   0.449E-01    0.117E-01
DAV:  16    -0.363250871972E+03    0.25404E-04   -0.50734E-04 22848   0.264E-01    0.577E-02
DAV:  17    -0.363250733249E+03    0.13872E-03   -0.13742E-04 19448   0.142E-01    0.298E-02
DAV:  18    -0.363250649898E+03    0.83352E-04   -0.11514E-04 17544   0.121E-01    0.153E-02
DAV:  19    -0.363250627163E+03    0.22734E-04   -0.85648E-05 14312   0.884E-02    0.112E-02
DAV:  20    -0.363250629992E+03   -0.28287E-05   -0.75174E-05 15504   0.577E-02
   1 F= -.36325063E+03 E0= -.36325063E+03  d E =-.231990E-12  mag=    11.9997

ZnCuIBr2, as DFT relaxed it:
P1; a 5.681, b 8.857, c 11.699, α 71.4, β 90.0, γ 89.6
Zn 0.062 0.344 0.035
Zn 0.557 0.656 0.460
Zn 0.056 0.337 0.541
Zn 0.561 0.670 0.956
Cu 0.555 0.005 0.120
Cu 0.055 0.001 0.378
Cu 0.539 0.005 0.629
Cu 0.058 0.998 0.880
I 0.793 0.184 0.210
I 0.291 0.822 0.283
I 0.815 0.824 0.556
I 0.790 0.180 0.718
Br 0.806 0.492 0.377
Br 0.304 0.170 0.460
Br 0.307 0.511 0.115
Br 0.805 0.832 0.041
Br 0.810 0.508 0.874
Br 0.305 0.173 0.955
Br 0.306 0.499 0.622
Br 0.304 0.831 0.797
Zn has 4 I/Br at 2.42–2.60 Å; Cu has 4 I/Br at 2.44–2.57 Å.

The relaxation of ZnCuIBr2 on the coarser k-mesh, printed by the script:
step   energy/eV  volume/Å³  force/(eV/Å)  pressure/GPa  cycles
   1  -291.01238    561.418        0.1713        -0.281      11
   2  -291.00411    550.261        0.1777         0.187      17
   3  -291.03148    558.046        0.0111         0.036      15

VASP's OSZICAR for ZnCuIBr2, on the final 4×3×2 k-mesh:
       N       E                     dE             d eps       ncg     rms          rms(c)
DAV:   1    -0.291065548632E+03   -0.29107E+03   -0.35599E+00  5552   0.150E+01    0.290E+00
DAV:   2    -0.291029393624E+03    0.36155E-01   -0.56060E-01  5096   0.153E+01    0.201E+00
DAV:   3    -0.291033263322E+03   -0.38697E-02   -0.84515E-02  5008   0.506E+00    0.126E+00
DAV:   4    -0.291034765803E+03   -0.15025E-02   -0.50689E-02  5984   0.296E+00    0.259E-01
DAV:   5    -0.291034782805E+03   -0.17002E-04   -0.10616E-02  5368   0.146E+00    0.170E-01
DAV:   6    -0.291034746918E+03    0.35887E-04   -0.16593E-03  5952   0.374E-01    0.124E-01
DAV:   7    -0.291034727402E+03    0.19516E-04   -0.45889E-04  5568   0.270E-01    0.703E-02
DAV:   8    -0.291034709091E+03    0.18311E-04   -0.14660E-04  5312   0.180E-01    0.228E-02
DAV:   9    -0.291034701202E+03    0.78893E-05   -0.47420E-05  3680   0.148E-01    0.177E-02
DAV:  10    -0.291034705019E+03   -0.38168E-05   -0.24738E-05  3240   0.389E-02
   1 F= -.29103471E+03 E0= -.29103471E+03  d E =-.105902E-10

ZnI2, as DFT relaxed it:
P42/nmc (origin choice 1); a 4.166, b 4.166, c 12.411, α 90.0, β 90.0, γ 90.0
Zn 2b 0.000 0.000 0.500
I 4d 0.500 0.000 0.129
Zn has 4 I at 2.63 Å.

The relaxation of ZnI2 on the coarser k-mesh, printed by the script:
step   energy/eV  volume/Å³  force/(eV/Å)  pressure/GPa  cycles
   1  -118.32375    224.837        0.0446        -0.322      12
   2  -118.33454     220.36         0.048        -0.074      14
   3  -118.33883    215.457        0.0029         0.021      16

VASP's OSZICAR for ZnI2, on the final 6×6×2 k-mesh:
       N       E                     dE             d eps       ncg     rms          rms(c)
DAV:   1    -0.118426712677E+03   -0.11843E+03   -0.17037E+00  2600   0.248E+01    0.250E+00
DAV:   2    -0.118374204521E+03    0.52508E-01   -0.43276E-01  2336   0.213E+01    0.152E+00
DAV:   3    -0.118376528460E+03   -0.23239E-02   -0.19949E-02  2720   0.376E+00    0.691E-01
DAV:   4    -0.118376239557E+03    0.28890E-03   -0.27633E-03  2240   0.589E-01    0.597E-02
DAV:   5    -0.118376226224E+03    0.13333E-04   -0.20569E-04  2624   0.254E-01    0.759E-02
DAV:   6    -0.118376227522E+03   -0.12982E-05   -0.12685E-05  2296   0.236E-02
   1 F= -.11837623E+03 E0= -.11837623E+03  d E =-.163106E-11

CuI, as DFT relaxed it:
F-43m; a 5.984, b 5.984, c 5.984, α 90.0, β 90.0, γ 90.0
Cu 4a 0.000 0.000 0.000
I 4c 0.250 0.250 0.250
Cu has 4 I at 2.59 Å.

The relaxation of CuI on the coarser k-mesh, printed by the script:
step  energy/eV  volume/Å³  force/(eV/Å)  pressure/GPa  cycles
   1  -35.21668      54.25             0        -0.625       8
   2  -35.21744     53.173             0         0.251      11
   3  -35.21813     53.573             0        -0.071      11

VASP's OSZICAR for CuI, on the final 7×7×7 k-mesh:
       N       E                     dE             d eps       ncg     rms          rms(c)
DAV:   1    -0.353660452926E+02   -0.35366E+02   -0.15287E+00  1536   0.102E+01    0.426E+00
DAV:   2    -0.352813485298E+02    0.84697E-01   -0.21625E+00  1776   0.159E+01    0.263E+00
DAV:   3    -0.352251608797E+02    0.56188E-01   -0.43620E-01  1728   0.582E+00    0.629E-01
DAV:   4    -0.352254847533E+02   -0.32387E-03   -0.75972E-03  1696   0.671E-01    0.438E-01
DAV:   5    -0.352255708156E+02   -0.86062E-04   -0.44479E-04  1728   0.873E-02    0.798E-02
DAV:   6    -0.352255583754E+02    0.12440E-04   -0.70327E-05  1824   0.758E-02    0.126E-02
DAV:   7    -0.352255598412E+02   -0.14658E-05   -0.35249E-06  1744   0.832E-03    0.641E-03
DAV:   8    -0.352255596888E+02    0.15238E-06   -0.11685E-06  1632   0.104E-02
   1 F= -.35225560E+02 E0= -.35225560E+02  d E =-.160421E-21

The lowest of them:
P1; a 8.479, b 8.512, c 10.652, α 71.4, β 71.0, γ 82.7
Zn 0.164 0.829 0.010
Zn 0.527 0.143 0.320
Cr 0.845 0.506 0.641
Cr 0.845 0.151 0.998
Cr 0.179 0.501 0.319
Cr 0.512 0.828 0.648
Cu 0.110 0.069 0.620
Cu 0.583 0.588 0.022
I 0.865 0.487 0.895
I 0.826 0.172 0.742
Br 0.506 0.833 0.416
Br 0.498 0.843 0.886
Br 0.827 0.817 0.577
Br 0.186 0.512 0.081
Br 0.504 0.137 0.569
Br 0.535 0.166 0.073
Br 0.191 0.187 0.376
Br 0.533 0.517 0.718
Br 0.491 0.484 0.267
Br 0.841 0.167 0.226
Br 0.201 0.807 0.740
Br 0.848 0.843 0.060
Br 0.155 0.142 0.915
Br 0.157 0.496 0.561
Br 0.865 0.500 0.403
Br 0.187 0.808 0.243
Zn has 6 Br at 2.50–2.85 Å; Cr has 6 I/Br at 2.47–2.73 Å; Cu has 3 I/Br at 2.36–2.53 Å.

The lowest states of the two searches for ZnCr2CuI2Br7, in the potential:
group  atoms  Å³/atom  meV/atom
P1        26    27.59       0.0
P1        26    27.68       2.0
P1        26    27.88       2.8
P1        26    27.79       4.1
P1        26    27.86       4.2
P1        26    27.78       4.9
P1        13    28.84      13.2
P1        26    28.91      16.3
P1        26    28.88      16.6
P1        26    28.92      16.8
P1        26    28.91      17.2
P1        26    28.80      18.1

The lowest of them:
P1; a 6.538, b 6.613, c 19.172, α 83.2, β 87.0, γ 60.6
Zn 0.281 0.840 0.618
Zn 0.277 0.550 0.467
Cr 0.289 0.954 0.233
Cr 0.961 0.621 0.234
Cr 0.631 0.742 0.914
Cr 0.976 0.052 0.914
Cu 0.946 0.509 0.607
Cu 0.617 0.178 0.602
I 0.653 0.368 0.995
I 0.969 0.258 0.316
I 0.627 0.915 0.316
I 0.956 0.426 0.834
Br 0.283 0.159 0.665
Br 0.302 0.010 0.989
Br 0.611 0.484 0.665
Br 0.993 0.942 0.159
Br 0.664 0.064 0.840
Br 0.923 0.550 0.482
Br 0.942 0.730 0.989
Br 0.941 0.825 0.665
Br 0.276 0.614 0.309
Br 0.625 0.681 0.161
Br 0.304 0.782 0.840
Br 0.629 0.201 0.477
Br 0.256 0.310 0.161
Br 0.278 0.893 0.491
Zn has 3 or 4 Br at 2.32–2.43 Å; Cr has 6 I/Br at 2.50–2.71 Å; Cu has 4 Br at 2.38–2.48 Å.

The lowest states of the two searches for ZnCr2Cu2I2Br8, in the potential:
group  atoms  Å³/atom  meV/atom
P1        15    25.89       0.0
P1        15    25.78       0.1
P1        15    25.78       0.1
P1        15    25.80       0.8
P1        30    25.76       1.3
P1        30    25.81       1.6
P1        30    25.83       1.8
P1        30    25.78       2.2
P1        30    25.70       3.6
P1        30    25.79       3.9
P1        15    25.81       4.2
P1        15    29.53       4.5

The lowest of them:
P1; a 6.608, b 6.637, c 9.854, α 71.5, β 72.0, γ 80.1
Zn 0.079 0.509 0.299
Cr 0.894 0.495 0.701
Cr 0.696 0.499 0.102
Cu 0.261 0.830 0.842
Cu 0.537 0.162 0.557
I 0.551 0.742 0.625
I 0.239 0.247 0.774
Br 0.121 0.713 0.466
Br 0.879 0.247 0.559
Br 0.755 0.735 0.234
Br 0.453 0.263 0.320
Br 0.359 0.739 0.073
Br 0.014 0.271 0.162
Br 0.910 0.733 0.856
Br 0.663 0.284 0.942
Zn has 6 Br at 2.53–2.74 Å; Cr has 6 I/Br at 2.47–2.72 Å; Cu has 4 I/Br at 2.42–2.64 Å.

The lowest states of the two searches for ZnCr2CuBr10, in the potential:
group  atoms  Å³/atom  meV/atom
C2/m      28    25.38       0.0
P-1       28    26.63       0.3
C2        28    25.45       1.0
C2/m      28    25.48       1.5
C2/c      28    25.51       1.8
P-1       28    25.55       2.1
P-1       28    25.58       2.5
P-1       28    25.56       2.5
P-1       28    25.58       2.7
P-1       28    25.98       2.7
P-1       28    25.59       3.1
P-1       28    25.58       3.1

The lowest of them:
C2/m; a 6.514, b 17.992, c 12.270, α 90.0, β 98.7, γ 90.0
Zn 4g 0.000 0.311 0.000
Cr 4g 0.500 0.401 0.000
Cr 4h 0.500 0.101 0.500
Cu 4h 0.000 0.199 0.500
Br 4i 0.185 0.000 0.118
Br 4i 0.596 0.000 0.376
Br 8j 0.197 0.197 0.118
Br 8j 0.099 0.299 0.377
Br 8j 0.641 0.397 0.392
Br 8j 0.725 0.102 0.122
Zn has 6 Br at 2.48–2.73 Å; Cr has 6 Br at 2.49–2.51 Å; Cu has 6 Br at 2.43–2.81 Å.

The lowest states of the two searches for ZnCr2CuBr9, in the potential:
group  atoms  Å³/atom  meV/atom
P1        26    25.11       0.0
P1        26    25.16       0.5
P1        26    25.16       0.5
P1        26    25.16       0.7
P1        26    25.16       0.8
P1        26    25.14       0.8
P1        26    25.23       1.1
P1        26    25.26       1.3
P1        26    25.24       1.4
P1        26    25.21       1.4
P1        26    25.20       1.4
P1        26    25.24       1.7

The lowest of them:
P1; a 6.423, b 6.424, c 18.389, α 93.3, β 93.3, γ 120.0
Zn 0.446 0.783 0.949
Zn 0.337 0.671 0.614
Cr 0.666 0.333 0.602
Cr 0.893 0.891 0.267
Cr 0.109 0.112 0.936
Cr 0.226 0.558 0.268
Cu 0.979 0.979 0.538
Cu 0.756 0.424 0.872
Br 0.817 0.819 0.013
Br 0.692 0.675 0.680
Br 0.586 0.607 0.345
Br 0.133 0.454 0.013
Br 0.009 0.359 0.680
Br 0.940 0.249 0.345
Br 0.533 0.841 0.190
Br 0.755 0.055 0.853
Br 0.611 0.980 0.519
Br 0.451 0.137 0.015
Br 0.376 0.043 0.680
Br 0.228 0.894 0.345
Br 0.892 0.557 0.190
Br 0.112 0.787 0.853
Br 0.966 0.604 0.519
Br 0.177 0.200 0.191
Br 0.380 0.411 0.853
Br 0.342 0.335 0.519
Zn has 6 Br at 2.50–2.72 Å; Cr has 6 Br at 2.48–2.52 Å; Cu has 3 Br at 2.37 Å.

The lowest states of the two searches for CrCuBr4, in the potential:
group  atoms  Å³/atom  meV/atom
P-1       12    24.19       0.0
P-1       12    24.18       0.0
P-1       24    24.60       0.2
Pc        24    23.95       0.6
P-1       24    24.55       0.6
P-1       24    24.60       0.6
P-1       48    24.57       0.7
P1        24    24.10       0.7
P-1       12    25.04       0.7
P-1       12    25.04       0.7
P1        24    24.11       1.0
P1        24    24.11       1.0

The lowest of them:
P-1; a 6.425, b 6.435, c 7.477, α 91.8, β 90.7, γ 110.0
Cr 2i 0.257 0.001 0.373
Cu 2i 0.154 0.661 0.863
Br 2i 0.456 0.243 0.140
Br 2i 0.990 0.765 0.600
Br 2i 0.505 0.230 0.620
Br 2i 0.003 0.753 0.137
Cr has 6 Br at 2.44–2.56 Å; Cu has 4 Br at 2.37–2.51 Å.

The lowest states of the two searches for CrCuIBr3, in the potential:
group  atoms  Å³/atom  meV/atom
P-1       12    26.60       0.0
P1        24    26.66       3.2
P1        24    26.65       3.3
P1        24    26.67       3.6
C2        12    26.73       3.9
P1        24    26.69       4.5
P21/c     24    26.23      14.1
P1        24    26.03      18.2
P1        24    26.07      18.8
P1        24    26.15      18.9
P1        24    26.02      18.9
P1        24    26.00      19.0

The lowest of them:
P-1; a 6.182, b 6.327, c 9.116, α 102.2, β 106.4, γ 102.6
Cr 2i 0.060 0.797 0.612
Cu 2i 0.754 0.973 0.963
I 2i 0.911 0.662 0.843
Br 2i 0.280 0.515 0.599
Br 2i 0.585 0.903 0.178
Br 2i 0.179 0.935 0.398
Cr has 6 I/Br at 2.48–2.75 Å; Cu has 4 I/Br at 2.51–2.62 Å.

The lowest states of the two searches for ZnCr2Br8, in the potential:
group  atoms  Å³/atom  meV/atom
P1        44    28.23       0.0
P1        44    28.26       0.1
P1        44    28.34       1.1
P1        44    28.64       3.5
P1        44    28.57       4.4
P1        44    28.86       4.6
C2        22    27.72       6.5
P-1       22    25.82       8.5
C2/c      22    25.74       9.7
C2221     22    25.93      13.5
P1        22    26.69      16.9
C2        22    26.44      18.3

The lowest of them:
P1; a 6.302, b 10.868, c 18.420, α 82.4, β 83.4, γ 90.0
Zn 0.387 0.543 0.999
Zn 0.887 0.543 0.999
Zn 0.822 0.043 0.999
Zn 0.322 0.043 0.000
Cr 0.912 0.244 0.331
Cr 0.132 0.507 0.667
Cr 0.135 0.841 0.668
Cr 0.908 0.578 0.331
Cr 0.409 0.744 0.331
Cr 0.636 0.007 0.668
Cr 0.632 0.341 0.668
Cr 0.412 0.078 0.331
Br 0.063 0.070 0.410
Br 0.033 0.394 0.410
Br 0.058 0.718 0.410
Br 0.838 0.868 0.588
Br 0.810 0.192 0.589
Br 0.833 0.517 0.589
Br 0.611 0.636 0.077
Br 0.114 0.403 0.068
Br 0.160 0.683 0.931
Br 0.759 0.753 0.253
Br 0.786 0.428 0.253
Br 0.257 0.605 0.252
Br 0.426 0.479 0.747
Br 0.957 0.657 0.746
Br 0.929 0.332 0.746
Br 0.663 0.450 0.922
Br 0.558 0.569 0.410
Br 0.532 0.893 0.410
Br 0.561 0.217 0.410
Br 0.334 0.366 0.589
Br 0.310 0.691 0.589
Br 0.338 0.016 0.589
Br 0.046 0.916 0.077
Br 0.595 0.934 0.931
Br 0.549 0.153 0.068
Br 0.262 0.253 0.252
Br 0.290 0.929 0.252
Br 0.764 0.104 0.252
Br 0.934 0.980 0.747
Br 0.461 0.156 0.747
Br 0.433 0.832 0.747
Br 0.098 0.170 0.922
Zn has 4 Br at 2.42–2.43 Å; Cr has 6 Br at 2.49–2.50 Å.

The lowest states of the two searches for ZnCuIBr2, in the potential:
group  atoms  Å³/atom  meV/atom
P1        20    28.07       0.0
C2        20    28.02       0.0
P1        30    28.10       0.1
P1        30    28.10       0.1
C2        10    28.09       0.2
C2        10    28.09       0.2
P1        20    28.11       0.2
P1        30    28.07       0.3
P1        20    28.07       0.3
P1        30    28.10       0.5
P1        30    28.09       0.6
P1        30    28.12       0.7

The lowest of them:
P1; a 5.706, b 8.830, c 11.765, α 71.3, β 90.0, γ 89.6
Zn 0.062 0.345 0.035
Zn 0.557 0.656 0.459
Zn 0.056 0.337 0.541
Zn 0.561 0.670 0.956
Cu 0.556 0.005 0.119
Cu 0.056 0.002 0.378
Cu 0.538 0.004 0.629
Cu 0.059 0.997 0.881
I 0.793 0.187 0.210
I 0.290 0.819 0.284
I 0.816 0.821 0.557
I 0.790 0.182 0.718
Br 0.805 0.492 0.378
Br 0.304 0.173 0.459
Br 0.308 0.510 0.115
Br 0.805 0.829 0.042
Br 0.811 0.508 0.875
Br 0.305 0.177 0.955
Br 0.305 0.500 0.621
Br 0.304 0.828 0.798
Zn has 4 I/Br at 2.42–2.59 Å; Cu has 4 I/Br at 2.46–2.60 Å.

The lowest states of the two searches for ZnCuI2Br2, in the potential:
group  atoms  Å³/atom  meV/atom
P1        18    31.73       0.0
P1        12    30.48       1.7
Pm        18    30.84       2.3
Pmm2      18    30.89       2.4
Pm        48    30.42       2.5
P1        12    30.59       2.5
P1        12    30.59       2.5
Pm        24    30.42       2.5
P1        24    30.52       3.2
P1        24    30.52       3.5
P1        18    30.84       3.7
P1        48    30.62       4.2

The lowest of them:
P1; a 3.908, b 11.307, c 13.067, α 89.4, β 81.5, γ 89.9
Zn 0.636 0.824 0.984
Zn 0.629 0.490 0.995
Zn 0.624 0.158 0.000
Cu 0.893 0.984 0.458
Cu 0.364 0.640 0.520
Cu 0.912 0.345 0.423
I 0.410 0.841 0.425
I 0.796 0.070 0.643
I 0.435 0.483 0.374
I 0.804 0.596 0.642
I 0.960 0.153 0.329
I 0.807 0.320 0.630
Br 0.192 0.826 0.871
Br 0.574 0.983 0.107
Br 0.184 0.489 0.883
Br 0.577 0.660 0.105
Br 0.179 0.161 0.888
Br 0.569 0.325 0.113
Zn has 4 Br at 2.40–2.44 Å; Cu has 4 I at 2.50–2.69 Å; I–I contacts of 2.84–3.12 Å.

The lowest states of the two searches for ZnIBr, in the potential:
group  atoms  Å³/atom  meV/atom
P21/c     12    32.11       0.0
Pcca      12    32.13       0.3
Pcca      12    32.13       0.3
P42       12    32.22       0.6
P42       12    32.22       0.6
P-1       24    32.10       0.9
P1        24    32.17       1.0
P1        24    32.18       1.0
P1        24    32.15       1.0
Cmc21      6    33.06       1.0
Cmc21      6    33.06       1.0
P1        24    32.18       1.5

The lowest of them:
P21/c; a 5.743, b 5.502, c 13.478, α 90.0, β 115.2, γ 90.0
Zn 4e 0.257 0.748 0.250
I 4e 0.865 0.499 0.115
Br 4e 0.382 0.501 0.632
Zn has 4 I/Br at 2.43–2.61 Å.
